# Thermal expansion and heat capacity: Ti2Si3Se9O, polymorph S2

The nominal charges in Ti2Si3Se9O are Ti +4, Si +4, Se -2 and O -2.

Thermal expansion and heat capacity of polymorph S2, from harmonic phonons in the learned potential
| At 300 K | Value | Error bar | The bar covers |
| --- | --- | --- | --- |
| Volume expansion, first order (10⁻⁶/K) | 34.3 | ±0.8 | supercell, mesh and strain; the two theories; the overall force ratio to DFT |
| Volume expansion, quasi-harmonic over volume (10⁻⁶/K) | 33.6 | ±0.8 | the two theories; the fit's range; the overall force ratio to DFT |
| Grüneisen parameter, αBV/Cv | 0.50 | ±0.01 | supercell, mesh and strain; the two theories; the overall force ratio to DFT |
| Cp (J/(K mol of atoms)) | 21.98 | ±0.01 | supercell, mesh and strain; the expansion's bar |
| Vibrational entropy (J/(K mol of atoms)) | 30.79 | ±0.25 | supercell, mesh and strain; the overall force ratio to DFT |
| Static bulk modulus (GPa) | 22.7 | ±0.4 | supercell, mesh and strain; the overall force ratio to DFT |
| Bulk modulus, quasi-harmonic over volume (GPa) | 21.3 | ±0.5 | the fit's range; the overall force ratio to DFT |
| Cp (J/(g K)) | 0.364 | ±0.001 | supercell, mesh and strain; the expansion's bar |
| Debye temperature of the hot limit, from the mean square frequency (K) | 558 | not calculated | nothing |

Linear expansion of S2 at 300 K, to first order (10⁻⁶/K)
| Run | Along a | Along b | Along c | Least principal value | Middle | Greatest |
| --- | --- | --- | --- | --- | --- | --- |
| Main | 7.2 | 12.8 | 15.2 | 7.2 | 10.8 | 16.3 |
| Repeated with other settings | 7.2 | 13.0 | 14.9 | 7.2 | 10.8 | 16.1 |

Against temperature
| T (K) | Volume expansion, first order (10⁻⁶/K) | Volume expansion, quasi-harmonic over volume (10⁻⁶/K) | Cp, first order (J/(g K)) | Bulk modulus, quasi-harmonic over volume (GPa) |
| --- | --- | --- | --- | --- |
| 100 | 26.6 | 26.4 | 0.223 | 22.0 |
| 200 | 32.4 | 32.0 | 0.323 | 21.6 |
| 300 | 34.3 | 33.6 | 0.364 | 21.3 |
| 400 | 35.1 | 34.1 | 0.383 | 20.9 |
| 600 | 35.7 | 33.8 | 0.401 | 20.3 |
| 900 | 36.0 | 32.4 | 0.412 | 19.6 |

Sources of the error bar on the first-order volume expansion of S2, added in quadrature
| Source | Arithmetic | Change (10⁻⁶/K) |
| --- | --- | --- |
| supercell, mesh and strain | 34.16 − 34.30 | −0.14 |
| the two theories | 33.62 − 34.30 | −0.68 |
| the overall force ratio to DFT | 34.30 × (1.02²/1.03 − 1) | 0.35 |

Limits and warnings
No bar covers anharmonicity beyond the quasi-harmonic level or the functional's error. The test against DFT enters only as overall ratios of the forces in a fixed cell, and strains nothing, so the potential's error can be far over these bars, most of all in the bulk modulus.
No separate long-range electric term is added to the phonons, so the splitting of longitudinal from transverse optical modes is missing at Γ and rough near it.
Values above room temperature assume that the phase survives.

Wall time and hardware
The relaxation and the phonons at rest, under strain and at each volume, with their tests, in the learned potential, for S2 (45 atoms in the cell): 95 s on one H100 and 20 CPU cores, both shared with up to five other calculations.
